# Adsorption by DFT for F1-1: Sr3Y13Al4

Its self-consistent runs, the preliminary ones and those for corrections included. Energies and band edges depend on the cutoff and k-points, and different programs and functionals share no zero. A gap that is reported also takes in k-points off these meshes
| Program | Functional | Cutoff (eV) | Cell | Å³/atom | k-points | Energy (eV) | Band edges on its mesh (eV) | Pressure (GPa) | Largest force (eV/Å) |
| --- | --- | --- | --- | --- | --- | --- | --- | --- | --- |
| Our DFT code | r2scan+rvv10 | 500 | Sr3Y13Al4 | 31.750 | 9 | −62981.05072 |  | −0.053 | 0.0753 |
| Our DFT code | r2scan+rvv10 | 500 | Sr3Y13Al4 | 31.695 | 22 | −62981.10176 |  | −0.004 | 0.0091 |
| Our DFT code | r2scan+rvv10 | 500 | Sr3Y13Al4 | 31.695 | 48 | −62981.10869 |  | −0.009 | 0.0207 |
| Our DFT code | r2scan+rvv10 | 500 | Sr6Y26Al8 | 50.016 | 12 | −125958.98214 |  | −0.157 | 0.5605 |
| Our DFT code | r2scan+rvv10 | 500 | Sr12Y52Al16O1 | 49.399 | 4 | −252489.15788 |  | −0.230 | 1.0177 |
| Our DFT code | r2scan+rvv10 | 500 | Sr12Y52Al16O1 | 49.399 | 4 | −252488.93345 |  | −0.128 | 1.0447 |
| Our DFT code | r2scan+rvv10 | 500 | Sr12Y52Al16O1 | 49.399 | 4 | −252489.12445 |  | −0.171 | 1.0241 |
| Our DFT code | r2scan+rvv10 | 500 | Sr12Y52Al16O1 | 49.399 | 4 | −252488.98982 |  | −0.191 | 0.6522 |
| Our DFT code | r2scan+rvv10 | 500 | Sr12Y52Al16O1 | 49.399 | 4 | −252488.72241 |  | −0.241 | 1.1202 |
| Our DFT code | r2scan+rvv10 | 500 | Sr12Y52Al16O1 | 49.399 | 6 | −252489.29868 |  | −0.199 | 1.0792 |
| Our DFT code | r2scan+rvv10 | 500 | Sr12Y52Al16O1 | 49.399 | 6 | −252489.57729 |  | −0.104 | 1.3272 |
| Our DFT code | r2scan+rvv10 | 500 | Sr12Y52Al16O1 | 49.399 | 6 | −252488.99251 |  | −0.168 | 0.5723 |
| Our DFT code | r2scan+rvv10 | 500 | Sr12Y52Al16O1 | 49.399 | 4 | −252489.62402 |  | −0.120 | 1.2964 |
| Our DFT code | r2scan+rvv10 | 500 | Sr12Y52Al16O1 | 49.399 | 6 | −252489.57728 |  | −0.103 | 1.3196 |
| Our DFT code | r2scan+rvv10 | 500 | Sr12Y52Al16O1 | 49.399 | 14 | −252489.10022 |  | −0.152 | 0.5672 |
| Our DFT code | r2scan+rvv10 | 500 | Sr12Y52Al16 | 50.016 | 12 | −251917.94446 |  | −0.158 | 0.5671 |
| Our DFT code | r2scan+rvv10 | 500 | Sr12Y52Al16C1O1 | 48.796 | 4 | −252738.92508 |  | −0.135 | 1.1923 |
| Our DFT code | r2scan+rvv10 | 500 | Sr12Y52Al16C1O1 | 48.796 | 6 | −252738.97252 |  | −0.125 | 1.1271 |
| Our DFT code | r2scan+rvv10 | 500 | Sr12Y52Al16C1O1 | 48.796 | 4 | −252739.20031 |  | −0.281 | 1.0679 |
| Our DFT code | r2scan+rvv10 | 500 | Sr12Y52Al16C1O1 | 48.796 | 6 | −252739.25424 |  | −0.260 | 0.9218 |
| Our DFT code | r2scan+rvv10 | 500 | Sr12Y52Al16C1O1 | 48.796 | 14 | −252739.05175 |  | −0.108 | 1.1299 |
| Our DFT code | r2scan+rvv10 | 500 | Sr12Y52Al16 | 50.016 | 6 | −251917.83297 |  | −0.175 | 0.5759 |
| Our DFT code | r2scan+rvv10 | 500 | Sr12Y52Al16 | 50.016 | 6 | −251917.83302 |  | −0.177 | 0.5721 |
| Our DFT code | r2scan+rvv10 | 500 | O1H2 | 650.000 | 1 | −599.93122 | −7.5152 −0.2824 | −0.000 | 0.0027 |
| Our DFT code | r2scan+rvv10 | 500 | H2 | 975.000 | 1 | −31.80139 | −10.7587 0.1264 | 0.000 | 0.0089 |
| Our DFT code | r2scan+rvv10 | 500 | O1C1 | 975.000 | 1 | −817.71846 | −9.3263 −1.5222 | 0.000 | 0.0030 |

Further known sources of error: the slab's atoms that were held still.
